# Phonons of K3TaNbSbO9 in DFT: K4TaNbVSbO12

Calculated with VASP (r²SCAN+rVV10) and phonopy.

## The displacements

| Run | Atom | Displacement (Å) | Energy above the undisplaced cell (meV) | Restoring force over displacement (eV/Å²) | Electronic steps |
| --- | --- | --- | --- | --- | --- |
| 1 | O 1 | 0.0155 0.0127 0.0000 | 3.65 | 18.259 | 13 |
| 2 | O 1 | −0.0155 0.0127 −0.0000 | 1.30 | 6.511 | 13 |
| 3 | O 1 | 0.0000 0.0000 0.0200 | 1.79 | 8.963 | 13 |
| 4 | O 3 | 0.0155 0.0127 0.0000 | 4.98 | 23.954 | 12 |
| 5 | O 3 | −0.0155 0.0127 −0.0000 | 1.23 | 6.227 | 12 |
| 6 | O 3 | 0.0000 0.0000 0.0200 | 1.90 | 9.975 | 11 |
| 7 | O 5 | 0.0155 0.0127 0.0000 | 4.43 | 21.900 | 14 |
| 8 | O 5 | −0.0155 0.0127 −0.0000 | 1.30 | 6.257 | 12 |
| 9 | O 5 | 0.0000 0.0000 0.0200 | 1.86 | 9.641 | 12 |
| 10 | O 13 | 0.0155 0.0127 0.0000 | 2.01 | 10.087 | 11 |
| 11 | O 13 | 0.0000 0.0000 0.0200 | 4.01 | 19.837 | 12 |
| 12 | O 15 | 0.0155 0.0127 0.0000 | 2.02 | 10.591 | 14 |
| 13 | O 15 | 0.0000 0.0000 0.0200 | 3.95 | 21.067 | 11 |
| 14 | O 17 | 0.0155 0.0127 0.0000 | 1.91 | 10.237 | 17 |
| 15 | O 17 | 0.0000 0.0000 0.0200 | 3.33 | 17.922 | 11 |
| 16 | O 19 | 0.0155 0.0127 0.0000 | 4.39 | 21.983 | 12 |
| 17 | O 19 | −0.0155 0.0127 −0.0000 | 1.34 | 6.721 | 13 |
| 18 | O 19 | 0.0000 0.0000 0.0200 | 1.96 | 9.794 | 13 |
| 19 | K 37 | 0.0155 0.0127 0.0000 | 0.98 | 5.076 | 12 |
| 20 | K 37 | 0.0000 0.0000 0.0200 | 1.01 | 5.038 | 11 |
| 21 | K 39 | 0.0155 0.0127 0.0000 | 1.01 | 5.034 | 13 |
| 22 | K 39 | 0.0000 0.0000 0.0200 | 1.02 | 5.055 | 12 |
| 23 | K 41 | 0.0155 0.0127 0.0000 | 1.02 | 5.016 | 13 |
| 24 | K 41 | 0.0000 0.0000 0.0200 | 1.02 | 5.022 | 11 |
| 25 | Nb 49 | 0.0155 0.0127 0.0000 | 5.23 | 26.152 | 13 |
| 26 | Nb 49 | 0.0000 0.0000 0.0200 | 5.73 | 27.367 | 13 |
| 27 | Sb 53 | 0.0155 0.0127 0.0000 | 6.66 | 33.480 | 11 |
| 28 | Sb 53 | 0.0000 0.0000 0.0200 | 7.17 | 34.336 | 11 |
| 29 | Ta 57 | 0.0155 0.0127 0.0000 | 5.84 | 29.175 | 14 |
| 30 | Ta 57 | 0.0000 0.0000 0.0200 | 5.89 | 29.658 | 12 |
| 31 | O 3 | −0.0155 −0.0127 −0.0000 | 4.56 | 23.826 | 12 |
| 32 | O 3 | 0.0155 −0.0127 0.0000 | 1.26 | 6.253 | 13 |
| 33 | O 3 | −0.0000 0.0000 −0.0200 | 2.07 | 9.910 | 13 |
| 34 | O 5 | −0.0155 −0.0127 −0.0000 | 4.39 | 22.230 | 12 |
| 35 | O 5 | 0.0155 −0.0127 0.0000 | 1.19 | 6.241 | 12 |
| 36 | O 5 | −0.0000 0.0000 −0.0200 | 1.98 | 9.640 | 14 |
| 37 | O 13 | −0.0155 −0.0127 −0.0000 | 2.03 | 10.093 | 13 |
| 38 | O 13 | −0.0000 0.0000 −0.0200 | 3.87 | 19.642 | 12 |
| 39 | O 15 | −0.0155 −0.0127 −0.0000 | 2.21 | 10.581 | 13 |
| 40 | O 15 | −0.0000 0.0000 −0.0200 | 4.49 | 21.129 | 13 |
| 41 | O 17 | −0.0155 −0.0127 −0.0000 | 2.19 | 10.241 | 14 |
| 42 | O 17 | −0.0000 0.0000 −0.0200 | 3.81 | 17.788 | 11 |
| 43 | K 37 | −0.0155 −0.0127 −0.0000 | 1.04 | 5.134 | 12 |
| 44 | K 37 | −0.0000 0.0000 −0.0200 | 1.00 | 4.993 | 14 |
| 45 | K 39 | −0.0155 −0.0127 −0.0000 | 1.01 | 5.029 | 13 |
| 46 | K 39 | −0.0000 0.0000 −0.0200 | 1.00 | 5.010 | 11 |
| 47 | K 41 | −0.0155 −0.0127 −0.0000 | 0.98 | 4.977 | 11 |
| 48 | K 41 | −0.0000 0.0000 −0.0200 | 0.99 | 5.017 | 12 |
| 49 | Nb 49 | −0.0155 −0.0127 −0.0000 | 5.23 | 26.278 | 11 |
| 50 | Nb 49 | −0.0000 0.0000 −0.0200 | 5.24 | 27.443 | 11 |
| 51 | Sb 53 | −0.0155 −0.0127 −0.0000 | 6.72 | 33.515 | 15 |
| 52 | Sb 53 | −0.0000 0.0000 −0.0200 | 6.75 | 34.880 | 13 |
| 53 | Ta 57 | −0.0155 −0.0127 −0.0000 | 5.80 | 29.070 | 13 |
| 54 | Ta 57 | −0.0000 0.0000 −0.0200 | 5.95 | 29.554 | 12 |
| 55 | O 1 | −0.0155 −0.0127 −0.0000 | 3.65 | 18.257 | 13 |
| 56 | O 1 | 0.0155 −0.0127 0.0000 | 1.30 | 6.507 | 12 |
| 57 | O 1 | −0.0000 0.0000 −0.0200 | 1.79 | 8.963 | 13 |
| 58 | O 19 | −0.0155 −0.0127 −0.0000 | 4.39 | 21.972 | 14 |
| 59 | O 19 | 0.0155 −0.0127 0.0000 | 1.34 | 6.721 | 14 |
| 60 | O 19 | −0.0000 0.0000 −0.0200 | 1.95 | 9.793 | 11 |

## The run that the report quotes

```
DAV:   7    -0.866639888646E+03    0.23088E-03   -0.26204E-03  9216   0.381E-01    0.278E-01
DAV:   8    -0.866639964544E+03   -0.75898E-04   -0.95624E-04  9464   0.169E-01    0.118E-01
DAV:   9    -0.866639990969E+03   -0.26425E-04   -0.21670E-04  8192   0.885E-02    0.191E-01
DAV:  10    -0.866639999456E+03   -0.84867E-05   -0.97073E-05  7216   0.546E-02    0.201E-01
DAV:  11    -0.866639968265E+03    0.31190E-04   -0.10512E-04  7608   0.804E-02    0.764E-02
DAV:  12    -0.866639974698E+03   -0.64328E-05   -0.32555E-05  6800   0.530E-02    0.468E-02
DAV:  13    -0.866639975071E+03   -0.37285E-06   -0.33656E-06  3968   0.212E-02
   1 F= -.86663998E+03 E0= -.86663998E+03  d E =-.266917E-35
```

```
  FREE ENERGIE OF THE ION-ELECTRON SYSTEM (eV)
  ---------------------------------------------------
  free  energy   TOTEN  =      -866.63997507 eV

  energy  without entropy=     -866.63997507  energy(sigma->0) =     -866.63997507
 POSITION                                       TOTAL-FORCE (eV/Angst)
 -----------------------------------------------------------------------------------
      0.00000      8.42947      0.00000        -0.011370     -0.007921      0.007617
      0.00000      2.80982      0.00000         0.015362      0.012353     -0.001240
      2.29132      2.81198      3.24452         0.018702      0.025541     -0.057121
      2.29132      8.43162      3.24452         0.000198      0.005622     -0.004987
      4.58512      5.61654      1.62540         0.027292      0.030591     -0.057998
     -2.29539      5.61654      1.62529         0.006671      0.007528     -0.005625
      2.29132      5.61749      3.24452         0.018760     -0.025764     -0.057135
     -4.58920      5.61749      3.24441         0.000289     -0.005852     -0.004998
     -2.29539      8.43258      1.62529         0.027355     -0.030811     -0.058042
     -2.29539      2.81293      1.62529         0.006717     -0.007711     -0.005697
      0.00000      0.00000      0.00000        -0.011309      0.007922      0.007580
      0.00000      5.61965      0.00000         0.015306     -0.012353     -0.001241
      2.29200      4.21474      0.81559        -0.057644      0.000178     -0.122652
     -4.58851      4.21474      0.81548         0.002329      0.000234     -0.004717
      4.58635      4.21474      4.05298        -0.042453      0.000219     -0.094157
     -2.29416      4.21474      4.05287         0.006563      0.000231      0.010561
      0.00059      1.40491      2.43457        -0.019491     -0.004657     -0.022752
      0.00059      7.02456      2.43457        -0.019575      0.004786     -0.022818
      0.00004      0.00000      4.86613         0.014414      0.010834      0.000591
      0.00004      5.61965      4.86613        -0.011230     -0.007296      0.007800
     -4.58503      5.62275      8.10686         0.000096      0.005642      0.002531
      2.29548      5.62275      8.10698        -0.010372     -0.014943      0.022204
     -2.29123      8.42732      6.48774        -0.003906     -0.012679      0.022331
     -2.29123      2.80767      6.48774         0.006309      0.007871      0.002481
      2.29548      2.80672      8.10698        -0.010420      0.015103      0.022239
      2.29548      8.42636      8.10698         0.000078     -0.005498      0.002569
     -2.29123      5.62180      6.48774         0.006250     -0.007735      0.002402
      4.58929      5.62180      6.48786        -0.003909      0.012851      0.022300
      0.00004      8.42947      4.86613         0.014407     -0.010823      0.000563
      0.00004      2.80982      4.86613        -0.011201      0.007251      0.007809
     -4.58627      7.02456      5.67929        -0.001514     -0.002900      0.002317
      2.29425      7.02456      5.67940        -0.001498      0.002429      0.002356
     -2.29192      7.02456      8.91667         0.002840      0.002141      0.016871
      4.58860      7.02456      8.91679         0.002719     -0.002592      0.016688
     -0.00050      9.83438      7.29769         0.013274     -0.000048      0.023944
     -0.00050      4.21474      7.29769         0.012148     -0.000075      0.022297
     -2.29051      7.02456      4.05116        -0.004361      0.018025      0.000724
      4.59001      7.02456      4.05128        -0.004442     -0.017983      0.000709
     -0.00216      9.83438      2.42567        -0.000089      0.000110      0.012341
     -0.00216      4.21474      2.42567         0.000928     -0.000001      0.012354
     -4.59155      7.02456      0.80700        -0.007236     -0.017014      0.001021
      2.28897      7.02456      0.80711        -0.007148      0.016983      0.001024
      4.59163      4.21474      8.92526         0.016109      0.000087     -0.030825
     -2.28888      4.21474      8.92515        -0.001066      0.000005     -0.001210
      0.00225      1.40491      7.30660        -0.000428     -0.002597     -0.005345
      0.00225      7.02456      7.30660        -0.000362      0.002706     -0.005436
      2.29060      4.21474      5.68110         0.013158      0.000081     -0.032057
     -4.58992      4.21474      5.68099        -0.004260     -0.000041     -0.001875
     -1.15576      7.02456      0.81300         0.034718     -0.032700     -0.010055
     -1.15576      1.40491      0.81300         0.034759      0.032822     -0.010155
      1.15585      4.21474      8.91926        -0.075416     -0.000138     -0.112538
      1.15585      9.83438      8.91926         0.004498     -0.000034     -0.015151
      3.43678      4.21474      2.41705        -0.002048      0.000441      0.688327
     -3.44374      4.21474      2.43694        -0.017567      0.000679      0.014015
     -3.43669      7.02456      7.29521         0.008147     -0.000366     -0.028592
      3.44383      7.02456      7.29532         0.007894     -0.000699     -0.028354
      1.15336      1.40491      4.05714         0.036423      0.035292      0.001714
      1.15336      7.02456      4.05714         0.036427     -0.035115      0.001737
     -1.15327      9.83438      5.67513        -0.074777     -0.000116     -0.127802
     -1.15327      4.21474      5.67513         0.003954     -0.000096     -0.029442
 -----------------------------------------------------------------------------------
    total drift:                               -0.004254      0.000131      0.014051
```

## Frequencies at the wave vectors that the supercell holds, in THz

(0.500, 0.500, 0.000): 3.29 3.29 3.67 3.67 3.91 3.91 4.47 4.47 4.82 4.82 4.94 4.94 5.07 5.07 5.09 5.09 5.31 5.31 5.42 5.42 5.47 5.47 5.80 5.80 6.17 6.17 6.29 6.29 6.38 6.38 6.56 6.56 6.75 6.75 7.07 7.07 7.25 7.25 7.55 7.55 7.79 7.79 8.02 8.02 8.12 8.12 8.43 8.43 9.07 9.07 9.67 9.67 9.82 9.82 9.91 9.91 9.96 9.96 10.81 10.81 10.98 10.98 11.62 11.62 12.01 12.01 13.22 13.22 13.39 13.39 13.87 13.87 14.81 14.81 15.78 15.78 16.30 16.30 18.47 18.47 19.31 19.31 19.49 19.49 24.81 24.81 25.61 25.61 26.70 26.70
